# A search under pressure: HfMo3F22

DFT here is VASP in r²SCAN+rVV10.

MoF6 at 5 GPa, as DFT relaxed it:
R-3; a 4.632, b 4.632, c 12.848, α 90.0, β 90.0, γ 120.0
Mo 3a 0.000 0.000 0.000
F 18f 0.345 0.334 0.251
Mo has 6 F at 1.82 Å.

VASP's OSZICAR for MoF6 at 5 GPa, and the stress from its OUTCAR, to which the script adds a correction for the finite basis (the Pulay stress):
       N       E                     dE             d eps       ncg     rms          rms(c)
DAV:   1    -0.624948287437E+02   -0.62495E+02   -0.10544E+00 14148   0.153E+01    0.330E+00
DAV:   2    -0.623187262282E+02    0.17610E+00   -0.50804E-01 18328   0.135E+01    0.143E+00
DAV:   3    -0.622826948347E+02    0.36031E-01   -0.55235E-02 17730   0.444E+00    0.542E-01
DAV:   4    -0.622835271208E+02   -0.83229E-03   -0.54419E-03 14744   0.648E-01    0.183E-01
DAV:   5    -0.622836338746E+02   -0.10675E-03   -0.48220E-04 17018   0.197E-01    0.419E-02
DAV:   6    -0.622836367834E+02   -0.29088E-05   -0.22766E-05 18048   0.674E-02    0.164E-02
DAV:   7    -0.622836370523E+02   -0.26893E-06   -0.27024E-06  8666   0.252E-02
   1 F= -.62283637E+02 E0= -.62283637E+02  d E =-.202289E-25
  in kB      44.04791    44.04791    44.08884     0.00000    -0.00000    -0.00000
  external pressure =       44.06 kB  Pullay stress =        0.00 kB

HfF4 at 5 GPa, as DFT relaxed it:
P21/c; a 5.408, b 5.536, c 7.740, α 90.0, β 109.3, γ 90.0
Hf 4e 0.788 0.318 0.828
F 4e 0.146 0.339 0.036
F 4e 0.983 0.528 0.694
F 4e 0.460 0.516 0.713
F 4e 0.663 0.279 0.047
Hf has 8 F at 2.02–2.14 Å.

VASP's OSZICAR for HfF4 at 5 GPa, and the stress from its OUTCAR, to which the script adds a correction for the finite basis (the Pulay stress):
       N       E                     dE             d eps       ncg     rms          rms(c)
DAV:   1    -0.317796488025E+03   -0.31780E+03   -0.66819E+00  6588   0.145E+01    0.740E+01
DAV:   2    -0.317607361022E+03    0.18913E+00   -0.48560E-01  7584   0.595E+00    0.494E+01
DAV:   3    -0.317604408083E+03    0.29529E-02   -0.19052E-01  7304   0.198E+00    0.641E+00
DAV:   4    -0.317592044814E+03    0.12363E-01   -0.42858E-02  7464   0.161E+00    0.400E-01
DAV:   5    -0.317591841720E+03    0.20309E-03   -0.37119E-03  7544   0.416E-01    0.683E-01
DAV:   6    -0.317591791404E+03    0.50315E-04   -0.20327E-04  7952   0.118E-01    0.250E-01
DAV:   7    -0.317591761986E+03    0.29419E-04   -0.55072E-06  4128   0.232E-02    0.228E-01
DAV:   8    -0.317591772389E+03   -0.10403E-04   -0.27959E-06  3264   0.223E-02    0.128E-01
DAV:   9    -0.317591766527E+03    0.58621E-05   -0.99829E-07  3208   0.923E-03
   1 F= -.31759177E+03 E0= -.31759177E+03  d E =-.731902E-13
  in kB      46.56667    46.38727    45.97244     0.00000     0.00000    -0.07540
  external pressure =       46.31 kB  Pullay stress =        0.00 kB
